# Thermal expansion and heat capacity: K3AgSe2O6, polymorph S39

The nominal charges in K3AgSe2O6 are K +1, Ag +1, Se +4 and O -2.

Thermal expansion and heat capacity of polymorph S39, from harmonic phonons in the learned potential
| At 300 K | Value | Error bar | The bar covers |
| --- | --- | --- | --- |
| Volume expansion, first order (10⁻⁶/K) | 56.9 | ±29.1 | supercell, mesh and strain; the two theories |
| Volume expansion, quasi-harmonic over volume (10⁻⁶/K) | 85.8 | ±29.6 | the two theories; the fit's range |
| Grüneisen parameter, αBV/Cv | 0.84 | ±0.42 | supercell, mesh and strain; the two theories |
| Cp (J/(K mol of atoms)) | 20.86 | ±0.36 | supercell, mesh and strain; the expansion's bar |
| Vibrational entropy (J/(K mol of atoms)) | 30.28 | ±0.07 | supercell, mesh and strain |
| Static bulk modulus (GPa) | 28.5 | ±0.1 | supercell, mesh and strain |
| Bulk modulus, quasi-harmonic over volume (GPa) | 24.4 | ±1.5 | the fit's range |
| Cp (J/(g K)) | 0.523 | ±0.009 | supercell, mesh and strain; the expansion's bar |
| Debye temperature of the hot limit, from the mean square frequency (K) | 709 | not calculated | nothing |

Linear expansion of S39 at 300 K, to first order (10⁻⁶/K)
| Run | Along a | Along b | Along c | Least principal value | Middle | Greatest |
| --- | --- | --- | --- | --- | --- | --- |
| Main | 25.7 | 26.7 | 4.8 | 2.9 | 22.9 | 31.1 |
| Repeated with other settings | 20.9 | 35.5 | 3.9 | 3.5 | 15.9 | 40.5 |

Against temperature
| T (K) | Volume expansion, first order (10⁻⁶/K) | Volume expansion, quasi-harmonic over volume (10⁻⁶/K) | Cp, first order (J/(g K)) | Bulk modulus, quasi-harmonic over volume (GPa) |
| --- | --- | --- | --- | --- |
| 100 | 38.1 | 58.3 | 0.329 | 26.7 |
| 200 | 52.5 | 77.0 | 0.456 | 25.6 |
| 300 | 56.9 | 85.8 | 0.523 | 24.4 |
| 400 | 58.9 | 92.6 | 0.563 | 23.3 |
| 600 | 60.6 | 106.0 | 0.606 | 20.8 |
| 900 | 61.4 | none | 0.637 | none |

Sources of the error bar on the first-order volume expansion of S39, added in quadrature
| Source | Arithmetic | Change (10⁻⁶/K) |
| --- | --- | --- |
| supercell, mesh and strain | 59.94 − 56.89 | 3.05 |
| the two theories | 85.79 − 56.89 | 28.90 |

Limits and warnings
No bar covers anharmonicity beyond the quasi-harmonic level or the functional's error.
Even at 100 K the two routes give 38.1 and 58.3 × 10⁻⁶/K for S39, so their difference may be partly numerical.
With the force constants interpolated between the supercell's own wave vectors, S39 has imaginary modes down to 0.29i THz, which are left out of any sum that meets them. At q = (1/8, 0, 1/2) in the conventional cell's reciprocal axes, interpolation gives 0.29i THz, and a supercell that holds that wave vector gives 0.49 THz. So that mode is an artefact of the interpolation.
In S39 48% of the rms force at 300 K isn't harmonic, so its values at that temperature and above are rough.
No separate long-range electric term is added to the phonons, so the splitting of longitudinal from transverse optical modes is missing at Γ and rough near it.
Values above room temperature assume that the phase survives.

Wall time and hardware
The relaxation and the phonons at rest, under strain and at each volume, with their tests, in the learned potential, for S39 (36 atoms in the cell): 29 s on one H100 and 20 CPU cores, both shared with up to five other calculations.


The route over volume fits a parabola to the phonons' free energy and entropy. On the same volumes, other polynomials give:
| T (K) | Fit | Volume expansion (10⁻⁶/K) | Bulk modulus (GPa) |
| --- | --- | --- | --- |
| 600 | Parabola, as above | 106.0 | 20.8 |
| 600 | Cubic | 89.5 | 25.5 |
| 600 | Quartic | 88.4 | 25.9 |
So these quasi-harmonic values hang on the fit's order, which no bar covers. The higher orders also follow the noise more, so they
  don't replace the parabola's.